# Self-consistent phonons for Na3Sb: Na5SbO

Its self-consistent runs, the preliminary ones and those for corrections included. Energies and band edges depend on the cutoff and k-points, and different programs and functionals share no zero. A gap that is reported also takes in k-points off these meshes
| Program | Functional | Cutoff (eV) | Cell | Å³/atom | k-points | Energy (eV) | Band edges on its mesh (eV) | Pressure (GPa) | Largest force (eV/Å) |
| --- | --- | --- | --- | --- | --- | --- | --- | --- | --- |
| Our DFT code | r2scan+rvv10 | 500 | Na18Sb6 | 28.501 | 6 | −65783.76208 | 3.7097 4.7023 | 0.166 | 0.0089 |
| Our DFT code | r2scan+rvv10 | 500 | Na18Sb6 | 28.723 | 8 | −65783.77107 | 3.6574 4.6261 | 0.000 | 0.0038 |
| Our DFT code | r2scan+rvv10 | 500 | Na18Sb6 | 28.723 | 12 | −65783.77327 | 3.6571 4.6261 | 0.000 | 0.0037 |
| Our DFT code | r2scan+rvv10 | 500 | Na18Sb6 | 28.723 | 24 | −65783.77489 | 3.6434 4.9553 | 0.001 | 0.0037 |
| Our DFT code | r2scan+rvv10 | 500 | Na72Sb24 | 30.340 | 6 | −263126.39404 | 3.3872 4.3705 | −0.175 | 2.0082 |
| Our DFT code | r2scan+rvv10 | 500 | Na72Sb24 | 30.340 | 6 | −263127.22911 | 3.3617 4.3974 | −0.313 | 2.1610 |
| Our DFT code | r2scan+rvv10 | 500 | Na72Sb24 | 30.340 | 6 | −263126.77997 | 3.3588 4.3679 | −0.272 | 2.6336 |
| Our DFT code | r2scan+rvv10 | 500 | Na72Sb24 | 30.340 | 6 | −263127.39415 | 3.4002 4.3549 | −0.280 | 1.3267 |
| Our DFT code | r2scan+rvv10 | 500 | Na72Sb24 | 30.340 | 6 | −263128.59375 | 3.3365 4.3996 | −0.518 | 1.5389 |
| Our DFT code | r2scan+rvv10 | 500 | Na72Sb24 | 30.340 | 6 | −263127.12597 | 3.3301 4.3680 | −0.321 | 1.3417 |
| Our DFT code | r2scan+rvv10 | 500 | Na72Sb24 | 30.340 | 6 | −263126.92585 | 3.3854 4.3841 | −0.293 | 1.6480 |
| Our DFT code | r2scan+rvv10 | 500 | Na72Sb24 | 30.340 | 6 | −263126.98026 | 3.3794 4.3908 | −0.340 | 2.6258 |
| Our DFT code | r2scan+rvv10 | 500 | Na72Sb24 | 30.340 | 6 | −263126.47605 | 3.3679 4.3844 | −0.244 | 1.4921 |
| Our DFT code | r2scan+rvv10 | 500 | Na72Sb24 | 30.340 | 6 | −263126.06670 | 3.4349 4.3257 | −0.187 | 2.6214 |
| Our DFT code | r2scan+rvv10 | 500 | Na72Sb24 | 30.340 | 6 | −263126.31069 | 3.3834 4.3712 | −0.307 | 1.8525 |
| Our DFT code | r2scan+rvv10 | 500 | Na72Sb24 | 30.340 | 6 | −263127.58554 | 3.3972 4.3781 | −0.387 | 1.8685 |
| Our DFT code | r2scan+rvv10 | 500 | Na72Sb24 | 30.340 | 6 | −263126.91092 | 3.3712 4.3733 | −0.365 | 1.4720 |
| Our DFT code | r2scan+rvv10 | 500 | Na72Sb24 | 30.340 | 6 | −263127.83864 | 3.3557 4.3622 | −0.396 | 2.0464 |
